# A search under pressure: TlPd2Cl5

DFT here is VASP in r²SCAN+rVV10.

S1 at 2 GPa, as DFT relaxed it:
P-1; a 6.304, b 6.643, c 9.020, α 107.2, β 95.4, γ 95.0
Tl 2i 0.801 0.374 0.135
Pd 2i 0.447 0.151 0.670
Pd 2i 0.091 0.086 0.305
Cl 2i 0.885 0.835 0.100
Cl 2i 0.801 0.150 0.443
Cl 2i 0.390 0.026 0.176
Cl 2i 0.707 0.663 0.484
Cl 2i 0.330 0.545 0.196
Tl has 10 Cl at 3.14–3.59 Å; Pd has 4 Cl at 2.29–2.33 Å.

VASP's OSZICAR for S1 at 2 GPa, and the stress from its OUTCAR, to which the script adds a correction for the finite basis (the Pulay stress):
       N       E                     dE             d eps       ncg     rms          rms(c)
DAV:   1    -0.260219816792E+03   -0.26022E+03   -0.34423E+00  7536   0.178E+01    0.342E+00
DAV:   2    -0.260075589728E+03    0.14423E+00   -0.67074E-01  9424   0.120E+01    0.198E+00
DAV:   3    -0.260082677375E+03   -0.70876E-02   -0.10321E-01  8736   0.258E+00    0.150E+00
DAV:   4    -0.260086183188E+03   -0.35058E-02   -0.30051E-02 10520   0.168E+00    0.471E-01
DAV:   5    -0.260084549540E+03    0.16336E-02   -0.53949E-03  8456   0.998E-01    0.248E-01
DAV:   6    -0.260084546286E+03    0.32540E-05   -0.27588E-03 10424   0.435E-01    0.874E-02
DAV:   7    -0.260084539867E+03    0.64194E-05   -0.29877E-04  8784   0.179E-01    0.383E-02
DAV:   8    -0.260084547939E+03   -0.80724E-05   -0.56633E-05  8568   0.427E-02    0.220E-02
DAV:   9    -0.260084548927E+03   -0.98778E-06   -0.31267E-06  3640   0.298E-02
   1 F= -.26008455E+03 E0= -.26008455E+03  d E =-.749421E-43
  in kB      17.52057    17.95974    17.64678     0.27384     0.23389    -0.01574
  external pressure =       17.71 kB  Pullay stress =        0.00 kB

S4 at 2 GPa, as DFT relaxed it:
P-1; a 6.315, b 6.485, c 9.392, α 104.3, β 91.0, γ 105.6
Tl 2i 0.828 0.601 0.871
Pd 1d 0.500 0.000 0.000
Pd 2i 0.269 0.627 0.626
Pd 1b 0.000 0.000 0.500
Cl 2i 0.747 0.702 0.548
Cl 2i 0.700 0.531 0.185
Cl 2i 0.712 0.039 0.213
Cl 2i 0.755 0.209 0.564
Cl 2i 0.188 0.908 0.119
Tl has 9 Cl at 3.11–3.44 Å; Pd has 4 Cl at 2.29–2.32 Å.

VASP's OSZICAR for S4 at 2 GPa, and the stress from its OUTCAR, to which the script adds a correction for the finite basis (the Pulay stress):
       N       E                     dE             d eps       ncg     rms          rms(c)
DAV:   1    -0.260152733902E+03   -0.26015E+03   -0.34370E+00  7640   0.180E+01    0.339E+00
DAV:   2    -0.260032922914E+03    0.11981E+00   -0.67905E-01  9680   0.114E+01    0.186E+00
DAV:   3    -0.260039631929E+03   -0.67090E-02   -0.90010E-02  8464   0.243E+00    0.147E+00
DAV:   4    -0.260043729371E+03   -0.40974E-02   -0.27306E-02 10568   0.159E+00    0.396E-01
DAV:   5    -0.260041867550E+03    0.18618E-02   -0.61359E-03  8320   0.106E+00    0.226E-01
DAV:   6    -0.260042019753E+03   -0.15220E-03   -0.26350E-03 10472   0.369E-01    0.861E-02
DAV:   7    -0.260041974984E+03    0.44768E-04   -0.25440E-04  8488   0.189E-01    0.312E-02
DAV:   8    -0.260041978855E+03   -0.38706E-05   -0.64562E-05  8272   0.465E-02    0.184E-02
DAV:   9    -0.260041979643E+03   -0.78858E-06   -0.27159E-06  3680   0.202E-02
   1 F= -.26004198E+03 E0= -.26004198E+03  d E =-.174139E-56
  in kB      17.50289    17.60964    17.38726    -0.10085    -0.22914     0.13687
  external pressure =       17.50 kB  Pullay stress =        0.00 kB

S13 at 2 GPa, as DFT relaxed it:
P-1; a 6.515, b 6.525, c 8.945, α 93.3, β 100.9, γ 106.9
Tl 2i 0.307 0.090 0.677
Pd 1h 0.500 0.500 0.500
Pd 2i 0.218 0.076 0.174
Pd 1c 0.000 0.500 0.000
Cl 2i 0.269 0.823 0.003
Cl 2i 0.837 0.678 0.657
Cl 2i 0.191 0.840 0.353
Cl 2i 0.314 0.596 0.672
Cl 2i 0.258 0.323 0.997
Tl has 10 Cl at 3.10–3.52 Å; Pd has 4 Cl at 2.28–2.32 Å.

VASP's OSZICAR for S13 at 2 GPa, and the stress from its OUTCAR, to which the script adds a correction for the finite basis (the Pulay stress):
       N       E                     dE             d eps       ncg     rms          rms(c)
DAV:   1    -0.260090743197E+03   -0.26009E+03   -0.33130E+00  7536   0.166E+01    0.323E+00
DAV:   2    -0.259980374076E+03    0.11037E+00   -0.60306E-01  9648   0.111E+01    0.189E+00
DAV:   3    -0.259986466992E+03   -0.60929E-02   -0.87304E-02  8720   0.242E+00    0.143E+00
DAV:   4    -0.259990272726E+03   -0.38057E-02   -0.27463E-02 10512   0.153E+00    0.381E-01
DAV:   5    -0.259988370089E+03    0.19026E-02   -0.58825E-03  8376   0.993E-01    0.221E-01
DAV:   6    -0.259988446047E+03   -0.75957E-04   -0.22816E-03  9824   0.263E-01    0.619E-02
DAV:   7    -0.259988456632E+03   -0.10585E-04   -0.19900E-04  9280   0.967E-02    0.234E-02
DAV:   8    -0.259988459001E+03   -0.23690E-05   -0.92132E-06  4128   0.412E-02
   1 F= -.25998846E+03 E0= -.25998846E+03  d E =-.430183E-12
  in kB      18.71298    18.21913    18.00014    -0.09686     0.37585    -0.07057
  external pressure =       18.31 kB  Pullay stress =        0.00 kB

PdCl2 at 2 GPa, as DFT relaxed it:
P21/c; a 5.378, b 3.684, c 6.446, α 90.0, β 107.9, γ 90.0
Pd 2b 0.500 0.500 0.500
Cl 4e 0.767 0.741 0.316
Pd has 4 Cl at 2.30–2.31 Å.

VASP's OSZICAR for PdCl2 at 2 GPa, and the stress from its OUTCAR, to which the script adds a correction for the finite basis (the Pulay stress):
       N       E                     dE             d eps       ncg     rms          rms(c)
DAV:   1    -0.692504752702E+02   -0.69250E+02   -0.12894E+00  5520   0.114E+01    0.186E+00
DAV:   2    -0.692469528539E+02    0.35224E-02   -0.87713E-02  7040   0.480E+00    0.117E+00
DAV:   3    -0.692482517603E+02   -0.12989E-02   -0.85546E-03  6920   0.121E+00    0.768E-01
DAV:   4    -0.692489781010E+02   -0.72634E-03   -0.26157E-03  6472   0.480E-01    0.123E-01
DAV:   5    -0.692489702521E+02    0.78489E-05   -0.27950E-04  7080   0.219E-01    0.556E-02
DAV:   6    -0.692489733331E+02   -0.30810E-05   -0.50715E-05  6848   0.847E-02    0.248E-02
DAV:   7    -0.692489732367E+02    0.96386E-07   -0.68255E-06  5008   0.259E-02
   1 F= -.69248973E+02 E0= -.69248973E+02  d E =-.397179E-27
  in kB      16.06260    16.24667    16.41725     0.00000     0.00000     0.19827
  external pressure =       16.24 kB  Pullay stress =        0.00 kB
